# Thermodynamic integration for F1-1: Al5Bi2Cl21

Its self-consistent runs, the preliminary ones and those for corrections included. Energies and band edges depend on the cutoff and k-points, and different programs and functionals share no zero
| Program | Functional | Cutoff (eV) | Cell | Å³/atom | k-points | Energy (eV) | Pressure (GPa) | Largest force (eV/Å) |
| --- | --- | --- | --- | --- | --- | --- | --- | --- |
| VASP | r2scan+rvv10 | 600 | Bi4Al10Cl42 | 24.699 | 6 | −631.18567 | 0.006 | 0.0286 |
| VASP | r2scan+rvv10 | 600 | Bi8Al20Cl84 | 30.927 | 2 | −1244.68926 | −0.397 | 2.8769 |
| VASP | r2scan+rvv10 | 600 | Bi8Al20Cl84 | 26.296 | 2 | −1250.23808 | −0.708 | 2.2343 |
| VASP | r2scan+rvv10 | 600 | Bi4Al10Cl42 | 33.626 | 3 | −617.39354 | −0.023 | 3.4960 |
| VASP | r2scan+rvv10 | 600 | Bi8Al20Cl84 | 24.658 | 2 | −1259.65501 | 0.141 | 1.2798 |
| VASP | r2scan+rvv10 | 600 | Bi8Al20Cl84 | 37.520 | 2 | −1229.68798 | −0.116 | 4.8008 |
| VASP | r2scan+rvv10 | 600 | Bi8Al20Cl84 | 34.580 | 2 | −1239.03170 | −0.636 | 2.6743 |
| VASP | r2scan+rvv10 | 600 | Bi4Al10Cl42 | 26.039 | 3 | −625.71630 | −0.794 | 2.1843 |
| VASP | r2scan+rvv10 | 600 | Bi8Al20Cl84 | 25.501 | 2 | −1254.97909 | −0.528 | 2.7584 |
| VASP | r2scan+rvv10 | 600 | Bi8Al20Cl84 | 33.505 | 2 | −1237.05082 | 0.018 | 3.7128 |
| VASP | r2scan+rvv10 | 600 | Bi8Al20Cl84 | 25.636 | 2 | −1255.60394 | −0.919 | 1.9189 |
| VASP | r2scan+rvv10 | 600 | Bi4Al10Cl42 | 25.096 | 3 | −629.26875 | −0.664 | 1.1764 |
| VASP | r2scan+rvv10 | 600 | Bi8Al20Cl84 | 24.851 | 2 | −1257.15568 | 0.083 | 1.5977 |
| VASP | r2scan+rvv10 | 600 | Bi8Al20Cl84 | 35.396 | 2 | −1232.35321 | 0.498 | 5.1274 |
